# The study of a defect for F1-1: BaMgZnCd2O5

Its self-consistent runs, the preliminary ones and those for corrections included. Energies and band edges depend on the cutoff and k-points, and different programs and functionals share no zero. A gap that is reported also takes in k-points off these meshes
| Program | Functional | Cutoff (eV) | Cell | Å³/atom | k-points | Energy (eV) | Band edges on its mesh (eV) | Pressure (GPa) | Largest force (eV/Å) |
| --- | --- | --- | --- | --- | --- | --- | --- | --- | --- |
| Our DFT code | r2scan+rvv10 | 500 | Ba2Mg2Cd4Zn2O10 | 13.489 | 24 | −61187.29159 | 9.8094 10.9290 | −0.042 | 0.0826 |
| Our DFT code | r2scan+rvv10 | 500 | Ba2Mg2Cd4Zn2O10 | 13.478 | 24 | −61187.29322 | 9.8221 10.9363 | −0.000 | 0.0001 |
| Our DFT code | r2scan+rvv10 | 500 | Ba2Mg2Cd4Zn2O10 | 13.478 | 68 | −61187.29347 | 9.8347 10.9363 | 0.000 | 0.0003 |
| Our DFT code | r2scan (the frozen core as stored) | 500 | Ba2Mg2Cd4Zn2O10 | 13.478 | 24 | −61204.45871 | 9.8393 10.9881 | 1.411 | 0.0148 |
| Our DFT code | r2scan (the frozen core as stored) | 500 | Ba2Mg2Cd4Zn2O10 | 13.478 | 68 | −61204.45894 | 9.8518 10.9881 | 1.412 | 0.0147 |
| Our DFT code | r2scan (the frozen core as stored) | 500 | Ba2Mg2Cd4Zn2O10 | 13.478 | 68 | −61204.45894 | 9.8518 10.9881 |  |  |
| Our DFT code | hse06 (the frozen core as stored) | 500 | Ba2Mg2Cd4Zn2O10 | 13.478 | 27 | −61109.18117 | 9.1832 11.0735 |  |  |
| Our DFT code | r2scan (the frozen core as stored) | 500 | Ba2Mg2Cd4Zn2O10 | 13.478 | 27 | −61204.45885 | 9.8857 10.9880 | 1.412 | 0.0148 |
| VASP | r2scan | 420 | Ba2Mg2Cd4Zn2O10 | 13.478 | 27 | −257.84442 |  | 0.638 | 0.1474 |
| VASP | r2scan+rvv10 | 420 | Ba2Mg2Cd4Zn2O10 | 13.478 | 27 | −253.43225 |  | −0.623 | 0.1406 |
| Our DFT code | r2scan | 500 | Ba2Mg2Cd4Zn2O10 | 13.478 | 24 | −61204.45705 | 9.8419 10.9892 | 1.432 | 0.0149 |
| Our DFT code | r2scan | 500 | Ba2Mg2Cd4Zn2O10 | 13.478 | 68 | −61204.45728 | 9.8544 10.9892 | 1.432 | 0.0149 |
| Our DFT code | r2scan | 500 | Ba2Mg2Cd4Zn2O10 | 13.478 | 24 | −61204.45705 | 9.8419 10.9892 |  |  |
| Our DFT code | r2scan | 500 | Ba2Mg2Cd4Zn2O10 | 13.478 | 32 | −61204.45723 | 9.8400 10.9891 |  |  |
| VASP | r2scan+rvv10 | 420 | Ba1 | 65.100 | 47 | −26.19049 |  | −0.203 | 0.0000 |
| VASP | r2scan+rvv10 | 420 | Cd2 | 22.122 | 96 | −39.43935 |  | −1.375 | 0.0000 |
| VASP | r2scan+rvv10 | 420 | In1 | 26.256 | 183 | −22.21633 |  | −0.761 | 0.0000 |
| VASP | r2scan+rvv10 | 420 | Mg2 | 22.578 | 105 | −8.04282 |  | −0.419 | 0.0000 |
| VASP | r2scan+rvv10 | 420 | Zn2 | 14.347 | 150 | −17.13515 |  | −1.587 | 0.0000 |
| Our DFT code | r2scan+rvv10 (spin) | 500 | Cd1O1 | 13.003 | 20 | −8834.61847 | 12.2298 12.3539 | −1.520 | 0.0000 |
| Our DFT code | r2scan+rvv10 | 500 | Cd1O1 | 12.874 | 20 | −8834.61979 | 12.4297 12.5766 | −0.021 | 0.0000 |
| Our DFT code | r2scan+rvv10 | 500 | Cd1O1 | 12.874 | 119 | −8834.62068 | 12.4950 12.5762 | −0.009 | 0.0000 |
| Our DFT code | r2scan+rvv10 (spin) | 420 | Cd1O1 | 12.874 | 35 | −8834.61032 | 12.4548 12.5766 | −0.024 | 0.0000 |
| Our DFT code | r2scan+rvv10 | 420 | Cd1O1 | 12.874 | 35 | −8834.61032 | 12.4548 12.5766 | −0.025 | 0.0000 |
| Our DFT code | r2scan+rvv10 | 500 | Cd1O1 | 12.874 | 256 | −8834.62068 | 12.4951 12.5762 | −0.010 | 0.0000 |
| Our DFT code | r2scan+rvv10 (spin) | 420 | Cd1O1 | 12.874 | 35 | −8832.46139 |  | 13.481 | 0.0000 |
| Our DFT code | r2scan+rvv10 (spin) | 500 | Mg1O1 | 9.263 | 29 | −2497.66758 | 7.8107 13.4799 | −0.560 | 0.0000 |
| Our DFT code | r2scan+rvv10 | 500 | Mg1O1 | 9.223 | 20 | −2497.66765 | 7.8645 13.5781 | 0.170 | 0.0000 |
| Our DFT code | r2scan+rvv10 | 500 | Mg1O1 | 9.223 | 73 | −2497.66769 | 7.8644 13.5781 | 0.172 | 0.0000 |
| Our DFT code | r2scan+rvv10 (spin) | 500 | Ba3Zn3O6 | 16.781 | 13 | −31281.96416 | 7.4684 10.2733 | −1.079 | 0.0679 |
| Our DFT code | r2scan+rvv10 | 500 | Ba3Zn3O6 | 16.580 | 7 | −31281.97527 | 7.6108 10.4483 | 0.027 | 0.0185 |
| Our DFT code | r2scan+rvv10 | 500 | Ba3Zn3O6 | 16.580 | 31 | −31281.97548 | 7.6108 10.4482 | 0.028 | 0.0184 |
| Our DFT code | r2scan+rvv10 (spin) | 500 | Ba4Zn4O8 | 15.493 | 16 | −41709.39058 | 8.5695 11.3564 | −1.240 | 0.0791 |
| Our DFT code | r2scan+rvv10 | 500 | Ba4Zn4O8 | 15.280 | 12 | −41709.40796 | 8.7675 11.5981 | 0.017 | 0.0200 |
| Our DFT code | r2scan+rvv10 | 500 | Ba4Zn4O8 | 15.280 | 42 | −41709.41009 | 8.7671 11.5979 | 0.019 | 0.0202 |
| Our DFT code | r2scan+rvv10 (spin) | 500 | Ba8Zn4O12 | 17.399 | 11 | −67844.31981 | 8.4518 11.8488 | −1.123 | 0.0779 |
| Our DFT code | r2scan+rvv10 | 500 | Ba8Zn4O12 | 17.154 | 8 | −67844.34905 | 8.6234 12.0656 | −0.081 | 0.0252 |
| Our DFT code | r2scan+rvv10 | 500 | Ba8Zn4O12 | 17.154 | 39 | −67844.34969 | 8.6352 12.0656 | −0.081 | 0.0252 |
| Our DFT code | r2scan+rvv10 (spin) | 500 | Ba6Zn10In4O22 | 14.174 | 3 | −103992.25099 | 8.3402 10.5860 | −1.332 | 0.0319 |
| Our DFT code | r2scan+rvv10 | 500 | Ba6Zn10In4O22 | 14.002 | 3 | −103992.28074 | 8.5155 10.7974 | 0.080 | 0.0224 |
| Our DFT code | r2scan+rvv10 | 500 | Ba6Zn10In4O22 | 14.002 | 8 | −103992.28253 | 8.5153 10.7974 | 0.082 | 0.0221 |
